# Excerpts of the DFT runs: Ga2Sb5F21

Calculated with VASP (r²SCAN+rVV10).

The nominal charges in Ga2Sb5F21 are Ga +3, Sb +3 and F -1.

VASP, the last line of OSZICAR for every state that had DFT:
polymorph S2, state S2, 28 atoms: 1 F= -.28016283E+03 E0= -.28016283E+03  d E =-.110284E-27
    E0 / atoms = -280.16283 / 28 = -10.00582 eV
polymorph S1, state S1, 28 atoms: 1 F= -.28015893E+03 E0= -.28015893E+03  d E =-.112983E-20
    E0 / atoms = -280.15893 / 28 = -10.00568 eV
polymorph S5, state S5, 28 atoms: 1 F= -.28015745E+03 E0= -.28015745E+03  d E =-.263014E-34
    E0 / atoms = -280.15745 / 28 = -10.00562 eV
polymorph S3, state S3, 28 atoms: 1 F= -.28014397E+03 E0= -.28014397E+03  d E =-.296058E-32
    E0 / atoms = -280.14397 / 28 = -10.00514 eV
polymorph S6, state S6, 56 atoms: 1 F= -.56023836E+03 E0= -.56023836E+03  d E =-.406851E-21
    E0 / atoms = -560.23836 / 56 = -10.00426 eV
polymorph S4, state S4, 28 atoms: 1 F= -.28005022E+03 E0= -.28005022E+03  d E =-.262525E-23
    E0 / atoms = -280.05022 / 28 = -10.00179 eV
polymorph S7, state S7, 28 atoms: 1 F= -.28001719E+03 E0= -.28001719E+03  d E =-.913934E-18
    E0 / atoms = -280.01719 / 28 = -10.00061 eV
polymorph S8, state S8, 28 atoms: 1 F= -.28001633E+03 E0= -.28001633E+03  d E =-.410031E-25
    E0 / atoms = -280.01633 / 28 = -10.00058 eV
polymorph S10, state S10, 28 atoms: 1 F= -.28000000E+03 E0= -.28000000E+03  d E =-.544908E-30
    E0 / atoms = -280.00000 / 28 = -10.00000 eV
polymorph S23, state S23, 56 atoms: 1 F= -.55988453E+03 E0= -.55988453E+03  d E =-.390167E-26
    E0 / atoms = -559.88453 / 56 = -9.99794 eV
polymorph S18, state S18, 56 atoms: 1 F= -.55983784E+03 E0= -.55983784E+03  d E =-.140472E-25
    E0 / atoms = -559.83784 / 56 = -9.99710 eV
polymorph S96, state S96, 28 atoms: 1 F= -.27984342E+03 E0= -.27984342E+03  d E =-.671579E-33
    E0 / atoms = -279.84342 / 28 = -9.99441 eV
polymorph S69, state S69, 56 atoms: 1 F= -.55966079E+03 E0= -.55966079E+03  d E =-.365019E-17
    E0 / atoms = -559.66079 / 56 = -9.99394 eV
polymorph S114, state S114, 56 atoms: 1 F= -.55962612E+03 E0= -.55962612E+03  d E =-.342674E-16
    E0 / atoms = -559.62612 / 56 = -9.99332 eV
polymorph S185, state S185, 28 atoms: 1 F= -.27973887E+03 E0= -.27973887E+03  d E =-.953402E-25
    E0 / atoms = -279.73887 / 28 = -9.99067 eV
polymorph S870, state S870, 28 atoms: 1 F= -.27973293E+03 E0= -.27973293E+03  d E =-.357099E-34
    E0 / atoms = -279.73293 / 28 = -9.99046 eV
polymorph S372, state S372, 56 atoms: 1 F= -.55941036E+03 E0= -.55941036E+03  d E =-.416017E-17
    E0 / atoms = -559.41036 / 56 = -9.98947 eV
polymorph S271, state S271, 28 atoms: 1 F= -.27969431E+03 E0= -.27969431E+03  d E =-.475295E-28
    E0 / atoms = -279.69431 / 28 = -9.98908 eV
polymorph S605, state S605, 56 atoms: 1 F= -.55929484E+03 E0= -.55929484E+03  d E =-.212878E-17
    E0 / atoms = -559.29484 / 56 = -9.98741 eV
polymorph S489, state S489, 28 atoms: 1 F= -.27958772E+03 E0= -.27958772E+03  d E =-.307564E-18
    E0 / atoms = -279.58772 / 28 = -9.98528 eV
polymorph S444, state S444, 56 atoms: 1 F= -.55913861E+03 E0= -.55913861E+03  d E =-.724632E-27
    E0 / atoms = -559.13861 / 56 = -9.98462 eV
polymorph S486, state S486, 28 atoms: 1 F= -.27956312E+03 E0= -.27956312E+03  d E =-.191606E-11
    E0 / atoms = -279.56312 / 28 = -9.98440 eV
polymorph S677, state S677, 28 atoms: 1 F= -.27955960E+03 E0= -.27955960E+03  d E =-.611657E-21
    E0 / atoms = -279.55960 / 28 = -9.98427 eV
The same for the competing phases that are in no reaction up to 1200 K:
F3Ga (a lone molecule), 4 atoms: 1 F= -.28153588E+02 E0= -.28153588E+02  d E =-.107105E-26
    E0 / atoms = -28.15359 / 4 = -7.03840 eV

VASP's OSZICAR for state S2:
       N       E                     dE             d eps       ncg     rms          rms(c)
DAV:   1    -0.280209921096E+03   -0.28021E+03   -0.54447E+00 13560   0.322E+01    0.266E+00
DAV:   2    -0.280146737149E+03    0.63184E-01   -0.84565E-01 14280   0.141E+01    0.119E+00
DAV:   3    -0.280158032545E+03   -0.11295E-01   -0.22872E-01 14500   0.560E+00    0.102E+00
DAV:   4    -0.280162059504E+03   -0.40270E-02   -0.47252E-02 14710   0.176E+00    0.117E+00
DAV:   5    -0.280163020210E+03   -0.96071E-03   -0.12260E-02 14680   0.725E-01    0.166E+00
DAV:   6    -0.280164015501E+03   -0.99529E-03   -0.13773E-02 14260   0.148E+00    0.865E-01
DAV:   7    -0.280164132385E+03   -0.11688E-03   -0.60989E-03 14720   0.595E-01    0.755E-01
DAV:   8    -0.280164156097E+03   -0.23712E-04   -0.29487E-03 14320   0.367E-01    0.727E-01
DAV:   9    -0.280164140717E+03    0.15380E-04   -0.16013E-03 13160   0.212E-01    0.672E-01
DAV:  10    -0.280163951523E+03    0.18919E-03   -0.11505E-03 12490   0.185E-01    0.513E-01
DAV:  11    -0.280163452016E+03    0.49951E-03   -0.89471E-04 11920   0.243E-01    0.202E-01
DAV:  12    -0.280163502041E+03   -0.50025E-04   -0.52786E-04 12980   0.130E-01    0.274E-01
DAV:  13    -0.280163431192E+03    0.70849E-04   -0.29420E-04 11880   0.774E-02    0.268E-01
DAV:  14    -0.280163469910E+03   -0.38718E-04   -0.15505E-04 10850   0.751E-02    0.315E-01
DAV:  15    -0.280163324201E+03    0.14571E-03   -0.10650E-04  9050   0.714E-02    0.258E-01
DAV:  16    -0.280163183553E+03    0.14065E-03   -0.74896E-05  8870   0.640E-02    0.191E-01
DAV:  17    -0.280163127880E+03    0.55673E-04   -0.45615E-05  8300   0.539E-02    0.175E-01
DAV:  18    -0.280163103872E+03    0.24008E-04   -0.25100E-05  7550   0.468E-02    0.167E-01
DAV:  19    -0.280163063533E+03    0.40339E-04   -0.18381E-05  7370   0.444E-02    0.149E-01
DAV:  20    -0.280162970877E+03    0.92656E-04   -0.17357E-05  7220   0.410E-02    0.885E-02
DAV:  21    -0.280162927755E+03    0.43122E-04   -0.13352E-05  7220   0.440E-02    0.644E-02
DAV:  22    -0.280162900080E+03    0.27675E-04   -0.87493E-06  7040   0.380E-02    0.496E-02
DAV:  23    -0.280162878734E+03    0.21346E-04   -0.64351E-06  6830   0.350E-02    0.370E-02
DAV:  24    -0.280162839967E+03    0.38768E-04   -0.44884E-06  6470   0.386E-02    0.103E-02
DAV:  25    -0.280162827144E+03    0.12823E-04   -0.42106E-06  6440   0.330E-02    0.220E-03
DAV:  26    -0.280162825041E+03    0.21032E-05   -0.36968E-06  6440   0.351E-02
   1 F= -.28016283E+03 E0= -.28016283E+03  d E =-.110284E-27

VASP's OUTCAR for state S2, positions and forces, with the atoms in the order F F F F F F F F F F F F F F F F F F F F F Ga Ga Sb Sb Sb Sb Sb:
 POSITION                                       TOTAL-FORCE (eV/Angst)
 -----------------------------------------------------------------------------------
      3.24534      4.56096      1.04180         0.007864     -0.005371     -0.001638
      0.44945      0.37279      7.77710        -0.019678     -0.004419     -0.009492
      3.71364      2.01916      6.24677         0.008239      0.004110     -0.005060
      2.85027      0.28882      8.95937         0.013881      0.001276     -0.005265
      1.78453      2.83144      2.29456         0.001325      0.018005      0.002428
      1.54020      5.11497      9.27504        -0.010709     -0.004103      0.000252
      4.55405      6.92515      1.09366        -0.013984     -0.009153     -0.000110
      1.50248      2.41227      4.84174        -0.004471     -0.001133      0.013052
      2.69464      0.55823      3.58733        -0.009121      0.008422      0.000094
      1.88900      4.99353      4.59265         0.002340     -0.008720     -0.001163
      2.04229      6.86335      2.65376         0.002160     -0.003104      0.009646
      4.00097      6.28997      8.46825         0.012287     -0.016326     -0.006346
      4.14687      2.06726      1.03282        -0.014920      0.006413     -0.008897
      1.56782      0.51324      1.22279         0.011599      0.003708     -0.010505
      4.22108      3.58230      8.64468         0.004408     -0.001884     -0.007752
      3.97778      3.54755      3.98454        -0.013260      0.001749      0.003278
      4.51092      6.55069      4.21707         0.015956     -0.017212     -0.001278
      1.86447      8.42328      5.21250         0.018726     -0.013129     -0.007535
      1.73560      3.76936      7.00426         0.012814     -0.002146      0.004913
      1.32702      6.46895      6.92462        -0.005803     -0.000178      0.012649
      4.05113      4.77486      6.30009         0.000450      0.001045     -0.005572
      2.88090      3.53919      5.46898         0.000116      0.036760     -0.018944
      5.21186      4.97227      7.77133        -0.010317      0.001289     -0.000154
      0.91757      1.20516      3.20994         0.006014     -0.025106      0.004509
      5.14664      8.37266      6.54149        -0.006785      0.008473      0.024397
      2.63200      2.92440      0.16883         0.007666     -0.010270      0.011300
      5.42669      5.42249      2.98776        -0.014058      0.024307     -0.009655
      2.95754      7.30821      0.02339        -0.002740      0.006697      0.012848
 -----------------------------------------------------------------------------------
    total drift:                               -0.007898      0.022678      0.013179
